# A search for the first reaction for S1: CeCr2AgO8

Its self-consistent runs, the preliminary ones and those for corrections included. Energies and band edges depend on the cutoff and k-points, and different programs and functionals share no zero
| Program | Functional | Cutoff (eV) | Cell | Å³/atom | k-points | Energy (eV) | Pressure (GPa) | Largest force (eV/Å) |
| --- | --- | --- | --- | --- | --- | --- | --- | --- |
| VASP | r2scan+rvv10 (spin) | 500 | Ce1O2 | 13.376 | 10 | −53.44395 |  | 0.0000 |
| VASP | r2scan+rvv10 | 600 | Ce1O2 | 13.320 | 8 | −53.45050 | −0.013 | 0.0000 |
| VASP | r2scan+rvv10 | 600 | Ce1O2 | 13.320 | 29 | −53.45073 | −0.040 | 0.0000 |
| VASP | r2scan+rvv10 (spin) | 500 | Cr2O4 | 9.446 | 15 | −69.44684 |  | 0.5802 |
| VASP | r2scan+rvv10 (spin) | 600 | Cr2O4 | 9.347 | 24 | −69.55404 | 0.159 | 0.0104 |
| VASP | r2scan+rvv10 | 500 | Cr2O4 | 9.347 | 36 | −67.06453 |  | 0.4733 |
| VASP | r2scan+rvv10 (spin) | 500 | Cr2O4 | 9.347 | 36 | −69.50842 |  | 0.0402 |
| VASP | r2scan+rvv10 (spin) | 500 | Cr2O4 | 9.347 | 36 | −69.07031 |  | 0.0189 |
| VASP | r2scan+rvv10 (spin) | 500 | Cr4O8 | 9.347 | 27 | −138.33828 |  | 0.5509 |
| VASP | r2scan+rvv10 (spin) | 500 | Cr2O4 | 9.347 | 36 | −69.50250 |  | 0.0164 |
| VASP | r2scan+rvv10 (spin) | 500 | Cr4O8 | 9.347 | 28 | −138.38355 |  | 0.1858 |
| VASP | r2scan+rvv10 (spin) | 500 | Cr4O8 | 9.347 | 20 | −138.32255 |  | 0.5496 |
| VASP | r2scan+rvv10 (spin) | 500 | Cr2O4 | 10.667 | 33 | −68.79815 |  | 0.2760 |
| VASP | r2scan+rvv10 (spin) | 500 | Cr2O4 | 10.667 | 33 | −68.33418 |  | 0.6252 |
| VASP | r2scan+rvv10 (spin) | 500 | Cr4O8 | 10.667 | 18 | −136.88034 |  | 0.5671 |
| VASP | r2scan+rvv10 (spin) | 600 | Cr4O8 | 9.329 | 15 | −138.52762 | 0.012 | 0.0085 |
| VASP | r2scan+rvv10 (spin) | 600 | Cr2O4 | 9.347 | 90 | −69.55144 | 0.165 | 0.0389 |
| VASP | r2scan+rvv10 (spin) | 600 | Cr4O8 | 9.329 | 50 | −138.52613 | 0.019 | 0.0126 |
| VASP | r2scan+rvv10 (spin) | 500 | Cr4Ag4O14 | 14.417 | 14 | −252.02058 |  | 0.5790 |
| VASP | r2scan+rvv10 | 600 | Cr4Ag4O14 | 12.782 | 10 | −252.68098 | −0.018 | 0.0213 |
| VASP | r2scan+rvv10 | 600 | Cr4Ag4O14 | 12.779 | 10 | −252.68091 | −0.023 | 0.0058 |
| VASP | r2scan+rvv10 | 600 | Cr4Ag4O14 | 12.779 | 38 | −252.68168 | −0.033 | 0.0062 |
| VASP | r2scan+rvv10 (spin) | 500 | Cr4Ag4O14 | 14.417 | 26 | −252.01988 |  | 0.5800 |
| VASP | r2scan+rvv10 (spin) | 500 | Cr4Ag4O14 | 14.417 | 26 | −252.01989 |  | 0.5796 |
| VASP | r2scan+rvv10 | 500 | Cr4Ag4O14 | 12.779 | 10 | −252.52367 |  | 0.0121 |
| VASP | r2scan+rvv10 (spin) | 500 | Cr4Ag4O14 | 14.417 | 26 | −252.01989 |  | 0.5792 |
| VASP | r2scan+rvv10 (spin) | 500 | Cr2O4 | 9.441 | 15 | −69.49959 |  | 0.0066 |
| VASP | r2scan+rvv10 (spin) | 600 | Cr2O4 | 9.351 | 24 | −69.55397 | 0.070 | 0.0089 |
| VASP | r2scan+rvv10 | 500 | Cr2O4 | 9.351 | 36 | −67.06224 |  | 0.4784 |
| VASP | r2scan+rvv10 (spin) | 500 | Cr2O4 | 9.351 | 36 | −69.50834 |  | 0.0333 |
| VASP | r2scan+rvv10 (spin) | 500 | Cr2O4 | 9.351 | 36 | −69.07006 |  | 0.0233 |
| VASP | r2scan+rvv10 (spin) | 500 | Cr4O8 | 9.351 | 18 | −138.33702 |  | 0.5544 |
| VASP | r2scan+rvv10 (spin) | 500 | Cr2O4 | 9.351 | 36 | −69.50260 |  | 0.0087 |
| VASP | r2scan+rvv10 (spin) | 500 | Cr4O8 | 9.351 | 28 | −138.38333 |  | 0.1787 |
| VASP | r2scan+rvv10 (spin) | 500 | Cr4O8 | 9.351 | 20 | −138.32241 |  | 0.5362 |
| VASP | r2scan+rvv10 (spin) | 500 | Cr2O4 | 10.671 | 33 | −68.79477 |  | 0.2730 |
| VASP | r2scan+rvv10 (spin) | 500 | Cr2O4 | 10.671 | 33 | −68.33126 |  | 0.6328 |
| VASP | r2scan+rvv10 (spin) | 500 | Cr4O8 | 10.671 | 18 | −136.87305 |  | 0.5643 |
| VASP | r2scan+rvv10 (spin) | 600 | Cr2O4 | 9.351 | 90 | −69.55148 | 0.059 | 0.0321 |
| VASP | r2scan+rvv10 (spin) | 500 | Cr4Ag4O14 | 13.653 | 14 | −252.29345 |  | 0.5054 |
| VASP | r2scan+rvv10 | 600 | Cr4Ag4O14 | 12.775 | 10 | −252.68067 | 0.044 | 0.0233 |
| VASP | r2scan+rvv10 | 600 | Cr4Ag4O14 | 12.775 | 38 | −252.68161 | −0.000 | 0.0224 |
| VASP | r2scan+rvv10 | 600 | C1O2 | 650.000 | 1 | −25.19194 | −0.000 | 0.0065 |
| VASP | r2scan+rvv10 | 600 | C1O2 | 650.000 | 1 | −25.19194 | −0.000 | 0.0066 |
| VASP | r2scan+rvv10 (spin) | 500 | C4O8 | 17.268 | 4 | −101.83379 |  | 0.3835 |
| VASP | r2scan+rvv10 | 600 | C4O8 | 13.412 | 4 | −102.13508 | −0.073 | 0.0234 |
| VASP | r2scan+rvv10 | 600 | C4O8 | 13.446 | 4 | −102.13466 | −0.009 | 0.0006 |
| VASP | r2scan+rvv10 | 600 | C4O8 | 13.446 | 15 | −102.13500 | −0.185 | 0.0004 |
| VASP | r2scan+rvv10 (spin) | 500 | C4O8 | 14.733 | 6 | −102.00402 |  | 0.3249 |
| VASP | r2scan+rvv10 | 600 | C4O8 | 13.441 | 4 | −102.13432 | −0.039 | 0.0099 |
| VASP | r2scan+rvv10 | 600 | C4O8 | 13.441 | 15 | −102.13514 | −0.208 | 0.0097 |
| VASP | r2scan+rvv10 (spin) | 500 | C2O4 | 14.759 | 18 | −50.96311 |  | 0.3321 |
| VASP | r2scan+rvv10 | 600 | C2O4 | 13.429 | 15 | −51.01568 | −0.078 | 0.0307 |
| VASP | r2scan+rvv10 | 600 | C2O4 | 13.429 | 60 | −51.01582 | −0.233 | 0.0301 |
| VASP | r2scan+rvv10 (spin) | 500 | Ce2C4O12 | 11.639 | 6 | −209.11233 |  | 0.2593 |
| VASP | r2scan+rvv10 | 600 | Ce2C4O12 | 11.466 | 6 | −209.19546 | 0.033 | 0.0242 |
| VASP | r2scan+rvv10 | 600 | Ce2C4O12 | 11.466 | 17 | −209.19645 | 0.014 | 0.0241 |
| VASP | r2scan+rvv10 (spin) | 500 | Cr2O4 | 9.461 | 24 | −69.47463 |  | 0.1283 |
| VASP | r2scan+rvv10 (spin) | 600 | Cr2O4 | 9.354 | 35 | −69.55399 | −0.038 | 0.0063 |
| VASP | r2scan+rvv10 | 500 | Cr2O4 | 9.354 | 54 | −67.06571 |  | 0.4992 |
| VASP | r2scan+rvv10 (spin) | 500 | Cr2O4 | 9.354 | 54 | −69.51106 |  | 0.0340 |
| VASP | r2scan+rvv10 (spin) | 500 | Cr2O4 | 9.354 | 54 | −69.06635 |  | 0.0327 |
| VASP | r2scan+rvv10 (spin) | 500 | Cr4O8 | 9.354 | 27 | −138.34040 |  | 0.5396 |
| VASP | r2scan+rvv10 (spin) | 500 | Cr2O4 | 9.354 | 54 | −69.50243 |  | 0.0241 |
| VASP | r2scan+rvv10 (spin) | 500 | Cr4O8 | 9.354 | 35 | −138.38246 |  | 0.1920 |
| VASP | r2scan+rvv10 (spin) | 500 | Cr2O4 | 9.354 | 56 | −69.50778 |  | 0.0486 |
| VASP | r2scan+rvv10 (spin) | 500 | Cr4O8 | 9.354 | 30 | −138.32632 |  | 0.5345 |
| VASP | r2scan+rvv10 (spin) | 500 | Cr2O4 | 10.674 | 48 | −68.79099 |  | 0.2786 |
| VASP | r2scan+rvv10 (spin) | 500 | Cr2O4 | 10.674 | 48 | −68.32617 |  | 0.6132 |
| VASP | r2scan+rvv10 (spin) | 500 | Cr4O8 | 10.674 | 26 | −136.86801 |  | 0.5655 |
| VASP | r2scan+rvv10 (spin) | 600 | Cr4O8 | 9.326 | 20 | −138.52358 | 0.125 | 0.0119 |
| VASP | r2scan+rvv10 (spin) | 600 | Cr2O4 | 9.354 | 144 | −69.55137 | −0.035 | 0.0465 |
| VASP | r2scan+rvv10 (spin) | 600 | Cr4O8 | 9.326 | 80 | −138.52582 | 0.091 | 0.0137 |
| VASP | r2scan+rvv10 (spin) | 500 | Ce4C6O18 | 15.412 | 4 | −351.95057 |  | 0.2514 |
| VASP | r2scan+rvv10 (spin) | 600 | Ce4C6O18 | 14.989 | 4 | −352.14997 | −0.022 | 0.0057 |
| VASP | r2scan+rvv10 | 500 | Ce4C6O18 | 14.989 | 7 | −350.18298 |  | 0.0826 |
| VASP | r2scan+rvv10 (spin) | 500 | Ce4C6O18 | 14.989 | 7 | −352.03924 |  | 0.0387 |
| VASP | r2scan+rvv10 (spin) | 500 | Ce4C6O18 | 14.989 | 11 | −353.01804 |  | 0.0614 |
| VASP | r2scan+rvv10 (spin) | 500 | Ce4C6O18 | 14.986 | 8 | −352.36702 |  | 0.7826 |
| VASP | r2scan+rvv10 (spin) | 500 | Ce4C6O18 | 14.989 | 4 | −352.04059 |  | 0.0381 |
| VASP | r2scan+rvv10 (spin) | 500 | Ce4C6O18 | 14.986 | 8 | −352.93103 |  | 1.0051 |
| VASP | r2scan+rvv10 (spin) | 500 | Ce4C6O18 | 14.986 | 6 | −352.72161 |  | 0.4974 |
| VASP | r2scan+rvv10 (spin) | 500 | Ce4C6O18 | 14.986 | 6 | −352.79711 |  | 0.5839 |
| VASP | r2scan+rvv10 (spin) | 500 | Ce4C6O18 | 14.986 | 8 | −352.91060 |  | 0.7873 |
| VASP | r2scan+rvv10 (spin) | 500 | Ce4C6O18 | 14.986 | 8 | −353.03438 |  | 0.9985 |
| VASP | r2scan+rvv10 (spin) | 500 | Ce4C6O18 | 14.986 | 14 | −353.09254 |  | 0.5244 |
| VASP | r2scan+rvv10 (spin) | 500 | Ce4C6O18 | 14.986 | 14 | −353.09205 |  | 0.5973 |
| VASP | r2scan+rvv10 (spin) | 600 | Ce4C6O18 | 14.968 | 5 | −353.27081 | −0.021 | 0.0296 |
| VASP | r2scan+rvv10 (spin) | 500 | Ce4C6O18 | 14.968 | 8 | −353.15378 |  | 0.0334 |
| VASP | r2scan+rvv10 (spin) | 500 | Ce4C6O18 | 14.968 | 8 | −353.03013 |  | 0.0978 |
| VASP | r2scan+rvv10 (spin) | 600 | Ce4C6O18 | 14.968 | 18 | −353.12307 | −0.098 | 0.1232 |
